# A pull to the peak of the stress for S39: TaVCu18As3PO24

Its self-consistent runs, the preliminary ones and those for corrections included. Energies and band edges depend on the cutoff and k-points, and different programs and functionals share no zero. A gap that is reported also takes in k-points off these meshes
| Program | Functional | Cutoff (eV) | Cell | Å³/atom | k-points | Energy (eV) | Band edges on its mesh (eV) | Pressure (GPa) | Largest force (eV/Å) |
| --- | --- | --- | --- | --- | --- | --- | --- | --- | --- |
| Our DFT code | r2scan+rvv10 | 500 | Cu18Ta1V1As3P1O24 | 11.444 | 19 | −161178.63816 | 11.1160 11.7247 | −0.000 | 0.0004 |
| Our DFT code | r2scan+rvv10 | 500 | Cu18Ta1V1As3P1O24 | 11.444 | 52 | −161178.63825 | 11.1160 11.7247 | −0.000 | 0.0004 |
| Our DFT code | r2scan+rvv10 | 500 | Cu18Ta1V1As3P1O24 | 11.444 | 42 | −161178.63826 | 11.1160 11.7247 | −0.001 | 0.0004 |
| Our DFT code | r2scan+rvv10 | 500 | Cu18Ta1V1As3P1O24 | 11.494 | 38 | −161178.63146 | 11.0431 11.6695 | −0.135 | 0.0006 |
| Our DFT code | r2scan+rvv10 | 500 | Cu18Ta1V1As3P1O24 | 11.609 | 38 | −161178.60555 | 10.8623 11.4837 | −1.154 | 0.0005 |
| Our DFT code | r2scan+rvv10 | 500 | Cu18Ta1V1As3P1O24 | 11.609 | 38 | −161178.59906 | 10.8572 11.4721 | −1.402 | 0.0011 |
| Our DFT code | r2scan+rvv10 | 500 | Cu18Ta1V1As3P1O24 | 11.493 | 38 | −161178.62412 | 11.0438 11.6658 | −0.189 | 0.0011 |
| Our DFT code | r2scan+rvv10 | 500 | Cu18Ta1V1As3P1O24 | 11.493 | 38 | −161178.62306 | 11.0440 11.6889 | 0.001 | 0.0011 |
| Our DFT code | r2scan+rvv10 | 500 | Cu18Ta1V1As3P1O24 | 11.493 | 38 | −161178.61803 | 11.0393 11.6658 | −0.189 | 0.0005 |
| Our DFT code | r2scan+rvv10 | 500 | Cu18Ta1V1As3P1O24 | 11.491 | 38 | −161178.63203 | 11.0477 11.6754 | −0.122 | 0.0017 |
| Our DFT code | r2scan+rvv10 | 500 | Cu18Ta1V1As3P1O24 | 11.490 | 38 | −161178.63203 | 11.0484 11.6759 | −0.118 | 0.0015 |
| Our DFT code | r2scan+rvv10 | 500 | Cu18Ta1V1As3P1O24 | 11.623 | 38 | −161178.54522 | 10.8876 11.5378 | −0.390 | 0.0013 |
| Our DFT code | r2scan+rvv10 | 500 | Cu18Ta1V1As3P1O24 | 11.630 | 38 | −161178.54545 | 10.8730 11.5284 | −0.431 | 0.0015 |
| Our DFT code | r2scan+rvv10 | 500 | Cu18Ta1V1As3P1O24 | 11.799 | 38 | −161178.29875 | 10.6920 11.3496 | −0.665 | 0.0012 |
| Our DFT code | r2scan+rvv10 | 500 | Cu18Ta1V1As3P1O24 | 11.819 | 38 | −161178.29964 | 10.6553 11.3228 | −0.775 | 0.0012 |
| Our DFT code | r2scan+rvv10 | 500 | Cu18Ta1V1As3P1O24 | 11.991 | 38 | −161177.94247 | 10.4647 11.1361 | −0.943 | 0.0010 |
| Our DFT code | r2scan+rvv10 | 500 | Cu18Ta1V1As3P1O24 | 12.007 | 38 | −161177.94310 | 10.4424 11.1135 | −1.033 | 0.0019 |
| Our DFT code | r2scan+rvv10 | 500 | Cu18Ta1V1As3P1O24 | 12.179 | 38 | −161177.51192 | 10.2589 10.9203 | −1.162 | 0.0043 |
| Our DFT code | r2scan+rvv10 | 500 | Cu18Ta1V1As3P1O24 | 12.190 | 38 | −161177.51246 | 10.2463 10.9047 | −1.211 | 0.0072 |
| Our DFT code | r2scan+rvv10 | 500 | Cu18Ta1V1As3P1O24 | 12.359 | 38 | −161177.05034 | 10.0864 10.6980 | −1.253 | 0.0036 |
| Our DFT code | r2scan+rvv10 | 500 | Cu18Ta1V1As3P1O24 | 12.365 | 38 | −161177.05200 | 10.0878 10.6880 | −1.249 | 0.0095 |
| Our DFT code | r2scan+rvv10 | 500 | Cu18Ta1V1As3P1O24 | 12.363 | 38 | −161177.05202 | 10.0938 10.6914 | −1.221 | 0.0077 |
| Our DFT code | r2scan+rvv10 | 500 | Cu18Ta1V1As3P1O24 | 12.361 | 38 | −161177.05239 | 10.0967 10.6947 | −1.203 | 0.0103 |
| Our DFT code | r2scan+rvv10 | 500 | Cu18Ta1V1As3P1O24 | 12.351 | 38 | −161177.06416 | 10.0808 10.7007 | −0.920 | 0.0092 |
| Our DFT code | r2scan+rvv10 | 500 | Cu18Ta1V1As3P1O24 | 12.320 | 38 | −161177.11984 | 10.1573 10.7529 | −0.206 | 0.0027 |
| Our DFT code | r2scan+rvv10 | 500 | Cu18Ta1V1As3P1O24 | 12.276 | 38 | −161177.12291 | 10.1011 10.8460 | 0.772 | 0.0086 |
| Our DFT code | r2scan+rvv10 | 500 | Cu18Ta1V1As3P1O24 | 12.454 | 38 | −161177.20997 | 9.8691 10.6197 | −0.116 | 0.0044 |
| Our DFT code | r2scan+rvv10 | 500 | Cu18Ta1V1As3P1O24 | 12.597 | 38 | −161177.23841 | 9.6404 10.4459 | −0.607 | 0.0026 |
| Our DFT code | r2scan+rvv10 | 500 | Cu18Ta1V1As3P1O24 | 12.649 | 38 | −161177.24361 | 9.5606 10.3802 | −0.827 | 0.0093 |
| Our DFT code | r2scan+rvv10 | 500 | Cu18Ta1V1As3P1O24 | 12.653 | 38 | −161177.24409 | 9.5540 10.3733 | −0.863 | 0.0070 |
| Our DFT code | r2scan+rvv10 | 500 | Cu18Ta1V1As3P1O24 | 12.101 | 38 | −161177.73475 | 10.3402 11.0074 | −1.132 | 0.0067 |
| Our DFT code | r2scan+rvv10 | 500 | Cu18Ta1V1As3P1O24 | 12.276 | 38 | −161177.28161 | 10.1626 10.8026 | −1.247 | 0.0069 |
| Our DFT code | r2scan+rvv10 | 500 | Cu18Ta1V1As3P1O24 | 12.280 | 38 | −161177.28181 | 10.1626 10.7974 | −1.253 | 0.0077 |
| Our DFT code | r2scan+rvv10 | 500 | Cu18Ta1V1As3P1O24 | 12.323 | 38 | −161177.16628 | 10.1235 10.7421 | −1.257 | 0.0027 |
| Our DFT code | r2scan+rvv10 | 500 | Cu18Ta1V1As3P1O24 | 12.322 | 38 | −161177.16623 | 10.1287 10.7441 | −1.239 | 0.0072 |
